# A search for the voltage window for S134: LiPa2Cr6CuO24

Its self-consistent runs, the preliminary ones and those for corrections included. Energies and band edges depend on the cutoff and k-points, and different programs and functionals share no zero
| Program | Functional | Cutoff (eV) | Cell | Å³/atom | k-points | Energy (eV) | Pressure (GPa) | Largest force (eV/Å) |
| --- | --- | --- | --- | --- | --- | --- | --- | --- |
| VASP | r2scan+rvv10 (spin) | 500 | O8 | 12.975 | 12 | −45.84282 |  | 0.6843 |
| VASP | r2scan+rvv10 (spin) | 600 | O8 | 16.454 | 12 | −46.56325 | 0.070 | 0.0352 |
| VASP | r2scan+rvv10 (spin) | 600 | O8 | 16.393 | 9 | −46.56359 | 0.007 | 0.0042 |
| VASP | r2scan+rvv10 | 500 | O8 | 16.393 | 9 | −40.87265 |  | 0.2181 |
| VASP | r2scan+rvv10 (spin) | 500 | O8 | 16.393 | 9 | −46.54343 |  | 0.1065 |
| VASP | r2scan+rvv10 (spin) | 500 | O8 | 16.393 | 9 | −46.54144 |  | 0.0978 |
| VASP | r2scan+rvv10 (spin) | 500 | O16 | 16.393 | 9 | −93.06972 |  | 0.0945 |
| VASP | r2scan+rvv10 (spin) | 500 | O16 | 16.393 | 10 | −93.08538 |  | 0.0902 |
| VASP | r2scan+rvv10 (spin) | 600 | O8 | 16.393 | 26 | −46.56325 | −0.108 | 0.0045 |
| VASP | r2scan+rvv10 (spin) | 500 | O8 | 12.975 | 24 | −45.84319 |  | 0.6848 |
| VASP | r2scan+rvv10 (spin) | 500 | O8 | 12.975 | 24 | −46.15198 |  | 0.6853 |
| VASP | r2scan+rvv10 (spin) | 500 | O16 | 12.975 | 22 | −92.15458 |  | 0.7489 |
| VASP | r2scan+rvv10 (spin) | 500 | Cr2O4 | 9.446 | 15 | −69.44684 |  | 0.5802 |
| VASP | r2scan+rvv10 (spin) | 600 | Cr2O4 | 9.347 | 24 | −69.55404 | 0.159 | 0.0104 |
| VASP | r2scan+rvv10 | 500 | Cr2O4 | 9.347 | 36 | −67.06453 |  | 0.4733 |
| VASP | r2scan+rvv10 (spin) | 500 | Cr2O4 | 9.347 | 36 | −69.50842 |  | 0.0402 |
| VASP | r2scan+rvv10 (spin) | 500 | Cr2O4 | 9.347 | 36 | −69.07031 |  | 0.0189 |
| VASP | r2scan+rvv10 (spin) | 500 | Cr4O8 | 9.347 | 27 | −138.33828 |  | 0.5509 |
| VASP | r2scan+rvv10 (spin) | 500 | Cr2O4 | 9.347 | 36 | −69.50250 |  | 0.0164 |
| VASP | r2scan+rvv10 (spin) | 500 | Cr4O8 | 9.347 | 28 | −138.38355 |  | 0.1858 |
| VASP | r2scan+rvv10 (spin) | 500 | Cr4O8 | 9.347 | 20 | −138.32255 |  | 0.5496 |
| VASP | r2scan+rvv10 (spin) | 500 | Cr2O4 | 10.667 | 33 | −68.79815 |  | 0.2760 |
| VASP | r2scan+rvv10 (spin) | 500 | Cr2O4 | 10.667 | 33 | −68.33418 |  | 0.6252 |
| VASP | r2scan+rvv10 (spin) | 500 | Cr4O8 | 10.667 | 18 | −136.88034 |  | 0.5672 |
| VASP | r2scan+rvv10 (spin) | 600 | Cr4O8 | 9.329 | 15 | −138.52762 | 0.014 | 0.0085 |
| VASP | r2scan+rvv10 (spin) | 600 | Cr2O4 | 9.347 | 90 | −69.55144 | 0.165 | 0.0389 |
| VASP | r2scan+rvv10 (spin) | 600 | Cr4O8 | 9.329 | 50 | −138.52613 | 0.019 | 0.0126 |
| VASP | r2scan+rvv10 (spin) | 500 | Pa2O5 | 13.580 | 10 | −209.53749 |  | 0.0322 |
| VASP | r2scan+rvv10 | 600 | Pa2O5 | 13.516 | 8 | −209.53889 | 0.076 | 0.0011 |
| VASP | r2scan+rvv10 | 600 | Pa2O5 | 13.516 | 35 | −209.53858 | 0.054 | 0.0018 |
| VASP | r2scan+rvv10 (spin) | 500 | Cr2Cu2O8 | 11.784 | 12 | −117.66604 |  | 0.3391 |
| VASP | r2scan+rvv10 (spin) | 600 | Cr2Cu2O8 | 11.363 | 18 | −117.73341 | −0.038 | 0.0253 |
| VASP | r2scan+rvv10 | 500 | Cr2Cu2O8 | 11.363 | 32 | −117.34736 |  | 0.2234 |
| VASP | r2scan+rvv10 (spin) | 500 | Cr2Cu2O8 | 11.363 | 32 | −117.71003 |  | 0.0407 |
| VASP | r2scan+rvv10 (spin) | 500 | Cr2Cu2O8 | 11.363 | 32 | −117.71237 |  | 0.3214 |
| VASP | r2scan+rvv10 (spin) | 500 | Cr2Cu2O8 | 11.363 | 32 | −117.71004 |  | 0.0414 |
| VASP | r2scan+rvv10 (spin) | 500 | Cr4Cu4O16 | 11.363 | 22 | −235.30460 |  | 0.0439 |
| VASP | r2scan+rvv10 (spin) | 500 | Cr2Cu2O8 | 12.967 | 24 | −116.40313 |  | 2.3623 |
| VASP | r2scan+rvv10 (spin) | 500 | Cr2Cu2O8 | 12.967 | 24 | −116.38294 |  | 2.1807 |
| VASP | r2scan+rvv10 (spin) | 500 | Cr2Cu2O8 | 12.967 | 24 | −116.40314 |  | 2.3635 |
| VASP | r2scan+rvv10 (spin) | 600 | Cr2Cu2O8 | 11.456 | 12 | −117.76574 | −0.054 | 0.0134 |
| VASP | r2scan+rvv10 (spin) | 600 | Cr2Cu2O8 | 11.456 | 32 | −117.76653 | −0.036 | 0.0131 |
| VASP | r2scan+rvv10 (spin) | 500 | Li4Cr4O14 | 13.058 | 9 | −206.85701 |  | 0.4272 |
| VASP | r2scan+rvv10 | 600 | Li4Cr4O14 | 12.621 | 6 | −207.03394 | −0.110 | 0.0251 |
| VASP | r2scan+rvv10 | 600 | Li4Cr4O14 | 12.621 | 24 | −207.03532 | −0.237 | 0.0273 |
| VASP | r2scan+rvv10 (spin) | 500 | Cr2O4 | 9.441 | 15 | −69.49959 |  | 0.0066 |
| VASP | r2scan+rvv10 (spin) | 600 | Cr2O4 | 9.351 | 24 | −69.55397 | 0.070 | 0.0089 |
| VASP | r2scan+rvv10 | 500 | Cr2O4 | 9.351 | 36 | −67.06225 |  | 0.4787 |
| VASP | r2scan+rvv10 (spin) | 500 | Cr2O4 | 9.351 | 36 | −69.50835 |  | 0.0331 |
| VASP | r2scan+rvv10 (spin) | 500 | Cr2O4 | 9.351 | 36 | −69.07006 |  | 0.0234 |
| VASP | r2scan+rvv10 (spin) | 500 | Cr4O8 | 9.351 | 18 | −138.33702 |  | 0.5544 |
| VASP | r2scan+rvv10 (spin) | 500 | Cr2O4 | 9.351 | 36 | −69.50260 |  | 0.0087 |
| VASP | r2scan+rvv10 (spin) | 500 | Cr4O8 | 9.351 | 28 | −138.38333 |  | 0.1787 |
| VASP | r2scan+rvv10 (spin) | 500 | Cr4O8 | 9.351 | 20 | −138.32241 |  | 0.5362 |
| VASP | r2scan+rvv10 (spin) | 500 | Cr2O4 | 10.671 | 33 | −68.79477 |  | 0.2730 |
| VASP | r2scan+rvv10 (spin) | 500 | Cr2O4 | 10.671 | 33 | −68.33126 |  | 0.6326 |
| VASP | r2scan+rvv10 (spin) | 500 | Cr4O8 | 10.671 | 18 | −136.87305 |  | 0.5643 |
| VASP | r2scan+rvv10 (spin) | 600 | Cr2O4 | 9.351 | 90 | −69.55148 | 0.059 | 0.0321 |
| VASP | r2scan+rvv10 (spin) | 500 | Li8Cr16O52 | 15.554 | 3 | −735.53833 |  | 0.7368 |
| VASP | r2scan+rvv10 | 600 | Li8Cr16O52 | 13.800 | 3 | −736.87916 | 0.013 | 0.0390 |
| VASP | r2scan+rvv10 | 600 | Li8Cr16O52 | 13.800 | 10 | −736.87890 | 0.002 | 0.0386 |
| VASP | r2scan+rvv10 (spin) | 500 | Li8Cr8O28 | 12.017 | 6 | −413.57593 |  | 0.5898 |
| VASP | r2scan+rvv10 | 600 | Li8Cr8O28 | 11.196 | 4 | −414.15884 | −0.019 | 0.0271 |
| VASP | r2scan+rvv10 | 600 | Li8Cr8O28 | 11.196 | 17 | −414.15630 | −0.040 | 0.0300 |
| VASP | r2scan+rvv10 (spin) | 500 | Cr2O6 | 15.388 | 14 | −80.70137 |  | 0.6611 |
| VASP | r2scan+rvv10 | 600 | Cr2O6 | 13.752 | 12 | −80.84548 | 0.006 | 0.0144 |
| VASP | r2scan+rvv10 | 600 | Cr2O6 | 13.751 | 12 | −80.84600 | −0.017 | 0.0033 |
| VASP | r2scan+rvv10 | 600 | Cr2O6 | 13.751 | 40 | −80.84599 | −0.047 | 0.0026 |
| VASP | r2scan+rvv10 (spin) | 500 | Cr2O6 | 15.388 | 32 | −80.69974 |  | 0.6606 |
| VASP | r2scan+rvv10 (spin) | 500 | Cr2O6 | 15.388 | 32 | −80.69974 |  | 0.6578 |
| VASP | r2scan+rvv10 | 500 | Cr2O6 | 13.751 | 14 | −80.79526 |  | 0.0301 |
| VASP | r2scan+rvv10 (spin) | 500 | Cr4O12 | 15.388 | 22 | −161.42818 |  | 0.6687 |
| VASP | r2scan+rvv10 (spin) | 500 | Cr2O4 | 9.461 | 24 | −69.47463 |  | 0.1283 |
| VASP | r2scan+rvv10 (spin) | 600 | Cr2O4 | 9.354 | 35 | −69.55399 | −0.038 | 0.0063 |
| VASP | r2scan+rvv10 | 500 | Cr2O4 | 9.354 | 54 | −67.06571 |  | 0.4992 |
| VASP | r2scan+rvv10 (spin) | 500 | Cr2O4 | 9.354 | 54 | −69.51106 |  | 0.0340 |
| VASP | r2scan+rvv10 (spin) | 500 | Cr2O4 | 9.354 | 54 | −69.06635 |  | 0.0327 |
| VASP | r2scan+rvv10 (spin) | 500 | Cr4O8 | 9.354 | 27 | −138.34040 |  | 0.5396 |
| VASP | r2scan+rvv10 (spin) | 500 | Cr2O4 | 9.354 | 54 | −69.50243 |  | 0.0241 |
| VASP | r2scan+rvv10 (spin) | 500 | Cr4O8 | 9.354 | 35 | −138.38246 |  | 0.1920 |
| VASP | r2scan+rvv10 (spin) | 500 | Cr2O4 | 9.354 | 56 | −69.50778 |  | 0.0486 |
| VASP | r2scan+rvv10 (spin) | 500 | Cr4O8 | 9.354 | 30 | −138.32632 |  | 0.5345 |
| VASP | r2scan+rvv10 (spin) | 500 | Cr2O4 | 10.674 | 48 | −68.79099 |  | 0.2786 |
| VASP | r2scan+rvv10 (spin) | 500 | Cr2O4 | 10.674 | 48 | −68.32617 |  | 0.6132 |
| VASP | r2scan+rvv10 (spin) | 500 | Cr4O8 | 10.674 | 26 | −136.86801 |  | 0.5655 |
| VASP | r2scan+rvv10 (spin) | 600 | Cr4O8 | 9.326 | 20 | −138.52358 | 0.124 | 0.0119 |
| VASP | r2scan+rvv10 (spin) | 600 | Cr2O4 | 9.354 | 144 | −69.55137 | −0.035 | 0.0465 |
| VASP | r2scan+rvv10 (spin) | 600 | Cr4O8 | 9.326 | 80 | −138.52582 | 0.091 | 0.0137 |
| VASP | r2scan+rvv10 (spin) | 500 | Cr6O16 | 14.453 | 9 | −230.74100 |  | 0.7448 |
| VASP | r2scan+rvv10 (spin) | 600 | Cr6O16 | 13.228 | 9 | −231.09782 | 0.081 | 0.0266 |
| VASP | r2scan+rvv10 (spin) | 600 | Cr6O16 | 13.188 | 10 | −231.10012 | 0.007 | 0.0068 |
| VASP | r2scan+rvv10 (spin) | 600 | Cr6O16 | 13.188 | 30 | −231.10240 | 0.002 | 0.0083 |
| VASP | r2scan+rvv10 | 500 | Cr6O16 | 13.188 | 12 | −229.00424 |  | 1.1971 |
| VASP | r2scan+rvv10 (spin) | 500 | Cr6O16 | 13.188 | 12 | −230.97110 |  | 0.0322 |
| VASP | r2scan+rvv10 (spin) | 500 | Cr6O16 | 13.188 | 12 | −230.94230 |  | 0.1128 |
| VASP | r2scan+rvv10 (spin) | 500 | Cr6O16 | 13.188 | 12 | −230.94231 |  | 0.1130 |
| VASP | r2scan+rvv10 (spin) | 500 | Cr6O16 | 13.188 | 12 | −230.97111 |  | 0.0333 |
| VASP | r2scan+rvv10 (spin) | 500 | Cr6O16 | 15.050 | 16 | −228.45047 |  | 3.4465 |
| VASP | r2scan+rvv10 (spin) | 500 | Cr6O16 | 15.050 | 16 | −228.41600 |  | 3.4627 |
| VASP | r2scan+rvv10 (spin) | 500 | Cr6O16 | 15.050 | 16 | −228.41603 |  | 3.4634 |
| VASP | r2scan+rvv10 (spin) | 500 | Cr6O16 | 15.050 | 16 | −228.45046 |  | 3.4478 |
| VASP | r2scan+rvv10 (spin) | 600 | Cr6O16 | 13.188 | 20 | −231.10217 | −0.006 | 0.0074 |
| VASP | r2scan+rvv10 (spin) | 500 | Li12Cr6O24 | 12.686 | 6 | −376.55253 |  | 0.2661 |
| VASP | r2scan+rvv10 | 600 | Li12Cr6O24 | 12.292 | 4 | −376.80299 | 0.001 | 0.0078 |
| VASP | r2scan+rvv10 | 600 | Li12Cr6O24 | 12.292 | 12 | −376.80165 | −0.041 | 0.0201 |
